# Phonons of LiBr in DFT: Li4Fe2SnBr14

Calculated with VASP (r²SCAN+rVV10) and phonopy.

## The displacements

| Run | Atom | Displacement (Å) | Energy above the undisplaced cell (meV) | Restoring force over displacement (eV/Å²) | Electronic steps |
| --- | --- | --- | --- | --- | --- |
| 1 | Li 1 | −0.0160 −0.0107 −0.0053 | 0.14 | 1.282 | 15 |
| 2 | Br 21 | −0.0160 −0.0107 −0.0053 | 0.63 | 2.892 | 20 |
| 3 | Li 1 | 0.0160 0.0107 0.0053 | 0.14 | 1.282 | 19 |
| 4 | Br 21 | 0.0160 0.0107 0.0053 | 0.62 | 2.875 | 17 |

## The run that the report quotes

```
DAV:  14    -0.412206637525E+03   -0.67759E-04   -0.27097E-05   304   0.125E-02    0.102E-02
DAV:  15    -0.412206665806E+03   -0.28281E-04   -0.37895E-06   248   0.537E-03    0.108E-02
DAV:  16    -0.412206664536E+03    0.12698E-05   -0.44276E-07   184   0.314E-03    0.650E-03
DAV:  17    -0.412206666020E+03   -0.14839E-05   -0.51659E-07   184   0.222E-03    0.366E-03
DAV:  18    -0.412206662068E+03    0.39523E-05   -0.12373E-07   184   0.256E-03    0.151E-03
DAV:  19    -0.412206659732E+03    0.23354E-05   -0.43525E-08   184   0.815E-04    0.285E-04
DAV:  20    -0.412206659271E+03    0.46134E-06   -0.10450E-08   184   0.750E-04 
   1 F= -.41220666E+03 E0= -.41220666E+03  d E =-.866100E-11
```

```
  FREE ENERGIE OF THE ION-ELECTRON SYSTEM (eV)
  ---------------------------------------------------
  free  energy   TOTEN  =      -412.2066592710 eV

  energy  without entropy=     -412.2066592710  energy(sigma->0) =     -412.20665927
 POSITION                                       TOTAL-FORCE (eV/Angst)
 -----------------------------------------------------------------------------------
      0.00000      0.00000      0.00000         0.001846      0.000682      0.001041
      0.00000     -8.16844      2.72281        -0.000299     -0.001272      0.002793
     -0.00000     -5.44562      5.44562        -0.003708     -0.000501      0.005433
     -5.44562     -5.44562      0.00000        -0.006892     -0.003469     -0.003521
      2.72281     -8.16844      5.44562        -0.001987     -0.001345     -0.001838
     -5.44562    -10.89125      5.44562         0.004291     -0.000524      0.003598
     -2.72281     -5.44562      2.72281         0.003000     -0.000772     -0.004592
     -2.72281    -13.61406      5.44562        -0.005147      0.000018     -0.001039
      0.00000     -5.44562      0.00000        -0.000066     -0.000748      0.000177
      0.00000    -13.61406      8.16844         0.000985     -0.001288     -0.006489
      2.72281     -5.44562      2.72281        -0.006426     -0.003258     -0.003520
     -2.72281     -2.72281      0.00000        -0.006814     -0.001354      0.004076
     -2.72281    -10.89125      2.72281         0.004956      0.000649     -0.003758
      0.00000     -2.72281      2.72281         0.005611      0.001032      0.002991
     -0.00000    -10.89125      5.44562        -0.002869      0.000490      0.003461
     -5.44562     -8.16844      2.72281        -0.000011      0.000998     -0.000822
     -2.72281     -8.16844      5.44562        -0.003836      0.000017     -0.002978
      0.00000     -8.16844      8.16844         0.003041      0.000984     -0.005615
      2.72281    -10.89125      8.16844         0.005135      0.000484      0.001698
     -2.72281     -8.16844      0.00000        -0.002409      0.001019      0.004757
      2.70678     -8.17913      2.71747         0.045585      0.032284      0.015112
      2.72281     -5.44562      5.44562         0.001079     -0.004040     -0.004574
     -5.44562     -8.16844      5.44562        -0.003078     -0.000388      0.003307
      5.44562     -8.16844      5.44562        -0.006160     -0.000405     -0.006041
     -2.72281    -10.89125      5.44562        -0.000252     -0.000005     -0.000108
      0.00000     -2.72281      0.00000        -0.001098     -0.000169     -0.000088
     -8.16844     -8.16844      2.72281         0.000039     -0.000166     -0.000447
      0.00000    -10.89125      8.16844         0.000783     -0.001138      0.002442
     -5.44562     -8.16844      0.00000         0.000644     -0.001133      0.000188
      5.44562     -5.44562      2.72281        -0.007461     -0.007657     -0.000221
     -2.72281     -8.16844      2.72281        -0.001112     -0.000158      0.000131
      0.00000    -10.89125      2.72281        -0.007955     -0.007954     -0.000006
     -0.00000     -8.16844      5.44562        -0.002856     -0.000400      0.003144
     -5.44562     -5.44562      2.72281         0.000794     -0.001082      0.002200
      2.72281     -8.16844      8.16844        -0.000173     -0.000169     -0.000270
     -2.72281     -5.44562      5.44562        -0.000247     -0.000005     -0.000116
     -8.16844    -10.89125      5.44562         0.001108     -0.004104     -0.004453
     -2.72281     -5.44562      0.00000        -0.000803      0.002644      0.000095
      0.00000     -8.16844      0.00000        -0.006303     -0.000363     -0.006429
      0.00000     -5.44562      2.72281        -0.000936      0.002569      0.000281
 -----------------------------------------------------------------------------------
    total drift:                                0.000944     -0.000035     -0.000339
```

## Frequencies at the wave vectors that the supercell holds, in THz

(−0.350, 0.100, −0.050): 2.15 2.37 3.59 5.75 5.78 9.96

(−0.300, −0.200, 0.100): 2.27 2.37 3.36 5.57 5.64 8.28

(0.500, 0.000, 0.500): 2.35 2.35 3.59 5.63 5.63 6.13

(−0.200, 0.200, 0.400): 2.71 3.00 3.47 5.81 5.90 7.59

(0.250, 0.500, −0.250): 3.13 3.23 3.23 5.98 5.98 6.95

Further known sources of error: the PAW files or their frozen cores; the phonons' missing dipole–dipole term.
